# Thermal expansion and heat capacity: KRbAgSn3F9, polymorph S544

The nominal charges in KRbAgSn3F9 are K +1, Rb +1, Ag +1, Sn +2 and F -1.

The phonons here are calculated in the learned interatomic potential that was used for the structure search.

## Polymorph S544

The structure (P1, 30 atoms) was taken from DFT and relaxed again in the learned potential, since phonons need a structure at rest in the forces that are used. Its volume went from 18.201 to 18.479 Å³ per atom, a change of 1.5%, and the furthest that an atom moved within the cell was 0.335 Å. The conventional cell is then a = 7.530, b = 7.532 and c = 11.233 Å, with α = 70.4°, β = 82.6° and γ = 67.5°.

The force constants come from moving each of the 30 atoms of the primitive cell by ±0.02 Å along three axes, in a supercell of 2370 atoms whose shortest repeat is 36.8 Å. On a mesh of 10×10×6 wave vectors, which avoids Γ, the frequencies reach 16.95 THz and average 5.96 THz. The lowest is 0.07 THz, so none on this mesh is imaginary.

The softest interpolated modes were calculated again in supercells that hold their wave vectors, which are given in the conventional cell's reciprocal axes.

| q | Atoms in the supercell | Lowest mode as interpolated (THz) | Calculated directly (THz) |
| --- | --- | --- | --- |
| (−5/19, −9/19, 2/19) | 570 | 0.06i | 0.35 |

The harmonic modes give the following.

| T (K) | Heat capacity at a fixed cell (J/(K mol of atoms)) | Vibrational entropy (J/(K mol of atoms)) |
| --- | --- | --- |
| 50 | 8.63 | 6.53 |
| 100 | 14.80 | 14.63 |
| 150 | 18.23 | 21.34 |
| 200 | 20.31 | 26.89 |
| 250 | 21.61 | 31.58 |
| 300 | 22.46 | 35.60 |
| 350 | 23.04 | 39.11 |
| 400 | 23.44 | 42.21 |
| 450 | 23.73 | 44.99 |
| 500 | 23.94 | 47.50 |
| 600 | 24.23 | 51.89 |
| 700 | 24.41 | 55.64 |
| 800 | 24.53 | 58.91 |
| 900 | 24.62 | 61.81 |
| 1000 | 24.68 | 64.40 |

As a test, six supercells were drawn from the harmonic phonons' own distribution of displacements, with zero-point motion. This is the rms force that the harmonic constants miss in them, as a share of the whole, at the first of 100, 300 and 600 K where it passes 40%. The test's supercell is smaller than the phonons', and has harmonic constants of its own. A large share need not shift an element's mean frequency much.

| T (K) | All atoms of S544 | F | K | Rb | Ag | Sn |
| --- | --- | --- | --- | --- | --- | --- |
| 100 | 33% | 33% | 27% | 30% | 62% | 29% |
| 300 | 78% | 79% | 39% | 54% | 95% | 50% |

Polymorph S544's thermal expansion couldn't be calculated. To first order, warming to 300 K would strain it by 0.7% in the mean and 4.2% along one direction, and that theory is used only up to 1.7% and 3%. On the 10×10×6 mesh that gives the expansion, which can miss softer modes between its points, its lowest interpolated branch reaches 0.07 THz, and so soft a branch can make the strains from warming far too large. For these phonons DFT's structure of S544 was relaxed afresh in the learned potential, which changed it by 1.5% in volume and up to 0.33 Å in an atom's place. The phonons are those of the result, which can differ from the search's structure too. With the force constants interpolated between the supercell's own wave vectors, S544 has imaginary modes down to 0.06i THz, which are left out of any sum that meets them. At q = (−5/19, −9/19, 2/19) in the conventional cell's reciprocal axes, interpolation gives 0.06i THz, and a supercell that holds that wave vector gives 0.35 THz. So that mode is an artefact of the interpolation. In S544 78% of the rms force at 300 K isn't harmonic, so its values at that temperature and above are rough. For Ag in S544 62% of the rms force isn't harmonic at 100 K, so that element's motion is rough from there. No separate long-range electric term is added to the phonons, so the splitting of longitudinal from transverse optical modes is missing at Γ and rough near it. Values above room temperature assume that the phase survives.
